# The removal of an element for S1: Be3V3Cu2IO12

Its self-consistent runs, the preliminary ones and those for corrections included. Energies and band edges depend on the cutoff and k-points, and different programs and functionals share no zero
| Program | Functional | Cutoff (eV) | Cell | Å³/atom | k-points | Energy (eV) | Pressure (GPa) | Largest force (eV/Å) |
| --- | --- | --- | --- | --- | --- | --- | --- | --- |
| VASP | r2scan+rvv10 (spin) | 500 | Cu4Be6V6O24 | 14.221 | 4 | −391.21288 |  | 0.9006 |
| VASP | r2scan+rvv10 (spin) | 600 | Cu4Be6V6O24 | 13.572 | 9 | −391.59011 | −0.032 | 0.0070 |
| VASP | r2scan+rvv10 (spin) | 500 | Cu4Be6V6O24 | 14.153 | 4 | −390.65454 |  | 0.7174 |
| VASP | r2scan+rvv10 (spin) | 600 | Cu4Be6V6O24 | 13.576 | 6 | −391.58900 | 0.000 | 0.0287 |
| VASP | r2scan+rvv10 | 500 | Cu4Be6V6O24 | 13.572 | 9 | −391.05505 |  | 0.0563 |
| VASP | r2scan+rvv10 (spin) | 500 | Cu4Be6V6O24 | 13.572 | 9 | −391.50549 |  | 0.0205 |
| VASP | r2scan+rvv10 (spin) | 500 | Cu4Be6V6O24 | 13.572 | 9 | −391.43627 |  | 0.0798 |
| VASP | r2scan+rvv10 (spin) | 500 | Cu4Be6V6O24 | 13.572 | 9 | −391.43649 |  | 0.0799 |
| VASP | r2scan+rvv10 (spin) | 500 | Cu4Be6V6O24 | 13.572 | 9 | −391.50546 |  | 0.0210 |
| VASP | r2scan+rvv10 (spin) | 500 | Cu4Be6V6O24 | 13.572 | 9 | −391.50547 |  | 0.0213 |
| VASP | r2scan+rvv10 (spin) | 500 | Cu4Be6V6O24 | 13.572 | 15 | −391.39849 |  | 0.0957 |
| VASP | r2scan+rvv10 (spin) | 600 | Cu4Be6V6O24 | 13.572 | 20 | −391.58968 | −0.072 | 0.0078 |
| VASP | r2scan+rvv10 (spin) | 600 | Cu4Be6V6O24 | 13.572 | 20 | −391.52167 | −0.052 | 0.0713 |
| VASP | r2scan+rvv10 (spin) | 500 | Be2O2 | 6.847 | 24 | −32.26271 |  | 0.0221 |
| VASP | r2scan+rvv10 | 600 | Be2O2 | 6.851 | 21 | −32.26701 | −0.002 | 0.0005 |
| VASP | r2scan+rvv10 | 600 | Be2O2 | 6.851 | 64 | −32.26726 | −0.002 | 0.0002 |
| VASP | r2scan+rvv10 (spin) | 500 | V2Cu2O6 | 9.872 | 14 | −106.99961 |  | 0.2339 |
| VASP | r2scan+rvv10 | 600 | V2Cu2O6 | 9.734 | 14 | −107.05013 | 0.247 | 0.0099 |
| VASP | r2scan+rvv10 | 600 | V2Cu2O6 | 9.734 | 40 | −107.05053 | 0.064 | 0.0083 |
| VASP | r2scan+rvv10 (spin) | 500 | V2Cu2O6 | 9.734 | 18 | −107.01911 |  | 0.0177 |
| VASP | r2scan+rvv10 | 500 | V2Cu2O6 | 9.734 | 18 | −107.01911 |  | 0.0171 |
| VASP | r2scan+rvv10 (spin) | 500 | V2Cu1O6 | 10.893 | 31 | −96.20524 |  | 0.5282 |
| VASP | r2scan+rvv10 (spin) | 600 | V2Cu1O6 | 10.672 | 31 | −96.25779 | 0.059 | 0.0121 |
| VASP | r2scan+rvv10 (spin) | 600 | V2Cu1O6 | 10.672 | 148 | −96.25689 | 0.232 | 0.0130 |
| VASP | r2scan+rvv10 | 500 | V2Cu1O6 | 10.672 | 58 | −95.91132 |  | 0.3568 |
| VASP | r2scan+rvv10 (spin) | 500 | V2Cu1O6 | 10.672 | 58 | −96.22369 |  | 0.0235 |
| VASP | r2scan+rvv10 (spin) | 500 | V4Cu2O12 | 10.672 | 30 | −192.45798 |  | 0.0434 |
| VASP | r2scan+rvv10 (spin) | 500 | V4Cu2O12 | 10.672 | 31 | −192.47181 |  | 0.0433 |
| VASP | r2scan+rvv10 (spin) | 500 | V2Cu1O6 | 10.672 | 61 | −96.22384 |  | 0.0229 |
| VASP | r2scan+rvv10 (spin) | 600 | V4Cu2O12 | 10.672 | 62 | −192.53384 | 0.183 | 0.0556 |
| VASP | r2scan+rvv10 (spin) | 600 | Cu4Be6V6O24 | 13.572 | 20 | −391.58967 | 0.005 | 0.0104 |
